# A search for the full decomposition for S1: Fe5Pd4O2F14

Its self-consistent runs, the preliminary ones and those for corrections included. Energies and band edges depend on the cutoff and k-points, and different programs and functionals share no zero
| Program | Functional | Cutoff (eV) | Cell | Å³/atom | k-points | Energy (eV) | Pressure (GPa) | Largest force (eV/Å) |
| --- | --- | --- | --- | --- | --- | --- | --- | --- |
| VASP | r2scan+rvv10 (spin) | 500 | Fe2F6 | 12.283 | 13 | −67.98417 |  | 0.0476 |
| VASP | r2scan+rvv10 (spin) | 600 | Fe2F6 | 11.911 | 10 | −68.11829 | 0.034 | 0.0013 |
| VASP | r2scan+rvv10 | 500 | Fe2F6 | 11.911 | 13 | −63.11593 |  | 0.6662 |
| VASP | r2scan+rvv10 (spin) | 500 | Fe2F6 | 11.911 | 13 | −67.98976 |  | 0.0117 |
| VASP | r2scan+rvv10 (spin) | 500 | Fe2F6 | 11.911 | 13 | −68.33191 |  | 0.1172 |
| VASP | r2scan+rvv10 (spin) | 500 | Fe4F12 | 11.911 | 16 | −136.20739 |  | 0.1313 |
| VASP | r2scan+rvv10 (spin) | 500 | Fe4F12 | 11.911 | 8 | −136.34126 |  | 0.2055 |
| VASP | r2scan+rvv10 (spin) | 500 | Fe4F12 | 11.911 | 16 | −136.43493 |  | 0.1379 |
| VASP | r2scan+rvv10 (spin) | 600 | Fe2F6 | 11.903 | 10 | −68.47460 | 0.034 | 0.0002 |
| VASP | r2scan+rvv10 (spin) | 500 | Pd2O2 | 12.539 | 18 | −56.13627 |  | 0.0000 |
| VASP | r2scan+rvv10 | 600 | Pd2O2 | 12.369 | 24 | −56.15381 | 0.167 | 0.0000 |
| VASP | r2scan+rvv10 (spin) | 500 | Pd2O2 | 12.369 | 40 | −56.13822 |  | 0.0000 |
| VASP | r2scan+rvv10 | 500 | Pd2O2 | 12.369 | 40 | −56.13822 |  | 0.0000 |
| VASP | r2scan+rvv10 (spin) | 500 | Pd4O4 | 12.369 | 20 | −112.27782 |  | 0.0000 |
| VASP | r2scan+rvv10 | 600 | Pd2O2 | 12.369 | 216 | −56.14972 | 0.126 | 0.0000 |
| VASP | r2scan+rvv10 (spin) | 500 | Fe2O2F2 | 11.070 | 20 | −59.67474 |  | 0.0543 |
| VASP | r2scan+rvv10 (spin) | 600 | Fe2O2F2 | 11.113 | 20 | −59.81402 | −0.053 | 0.0079 |
| VASP | r2scan+rvv10 (spin) | 600 | Fe2O2F2 | 11.113 | 84 | −59.81420 | −0.039 | 0.0099 |
| VASP | r2scan+rvv10 | 500 | Fe2O2F2 | 11.113 | 35 | −56.59176 |  | 0.9421 |
| VASP | r2scan+rvv10 (spin) | 500 | Fe2O2F2 | 11.113 | 35 | −59.67862 |  | 0.0067 |
| VASP | r2scan+rvv10 (spin) | 500 | Fe2O2F2 | 11.113 | 35 | −60.29826 |  | 0.7061 |
| VASP | r2scan+rvv10 (spin) | 500 | Fe4O4F4 | 11.113 | 26 | −120.42319 |  | 0.6860 |
| VASP | r2scan+rvv10 (spin) | 500 | Fe4O4F4 | 11.113 | 22 | −120.48894 |  | 0.7746 |
| VASP | r2scan+rvv10 (spin) | 500 | Fe4O4F4 | 11.113 | 26 | −120.40115 |  | 0.7090 |
| VASP | r2scan+rvv10 (spin) | 500 | Fe4O4F4 | 11.113 | 22 | −119.51899 |  | 0.0749 |
| VASP | r2scan+rvv10 (spin) | 500 | Fe4O4F4 | 11.113 | 26 | −120.40411 |  | 0.7152 |
| VASP | r2scan+rvv10 (spin) | 500 | Fe4O4F4 | 11.113 | 24 | −120.39147 |  | 0.7727 |
| VASP | r2scan+rvv10 (spin) | 600 | Fe2O2F2 | 10.780 | 16 | −60.51371 | 0.125 | 0.0060 |
| VASP | r2scan+rvv10 (spin) | 600 | Fe4O4F4 | 10.821 | 10 | −120.92283 | 0.046 | 0.0096 |
| VASP | r2scan+rvv10 (spin) | 500 | Fe1Pd8 | 14.731 | 9 | −184.47234 |  | 0.0040 |
| VASP | r2scan+rvv10 (spin) | 600 | Fe1Pd8 | 14.516 | 15 | −184.88987 | −0.074 | 0.0028 |
| VASP | r2scan+rvv10 | 500 | Fe1Pd8 | 14.516 | 29 | −181.90345 |  | 0.1717 |
| VASP | r2scan+rvv10 (spin) | 500 | Fe1Pd8 | 14.516 | 29 | −182.79616 |  | 0.0405 |
| VASP | r2scan+rvv10 (spin) | 500 | Fe1Pd8 | 14.516 | 29 | −184.58182 |  | 0.0142 |
| VASP | r2scan+rvv10 (spin) | 500 | Fe2Pd16 | 14.516 | 34 | −368.88658 |  | 0.0993 |
| VASP | r2scan+rvv10 (spin) | 500 | Fe1Pd8 | 14.516 | 31 | −184.62114 |  | 0.0153 |
| VASP | r2scan+rvv10 (spin) | 500 | Fe2Pd16 | 14.516 | 18 | −368.91280 |  | 0.0113 |
| VASP | r2scan+rvv10 (spin) | 600 | Fe1Pd8 | 14.516 | 46 | −184.72133 | 0.103 | 0.0097 |
| VASP | r2scan+rvv10 (spin) | 500 | Fe2F6 | 13.007 | 13 | −67.94432 |  | 0.0403 |
| VASP | r2scan+rvv10 (spin) | 600 | Fe2F6 | 11.833 | 6 | −68.11519 | 0.335 | 0.0170 |
| VASP | r2scan+rvv10 | 500 | Fe2F6 | 11.833 | 13 | −63.15313 |  | 0.6642 |
| VASP | r2scan+rvv10 (spin) | 500 | Fe2F6 | 11.833 | 13 | −67.98854 |  | 0.0379 |
| VASP | r2scan+rvv10 (spin) | 500 | Fe2F6 | 11.833 | 13 | −68.33250 |  | 0.1039 |
| VASP | r2scan+rvv10 (spin) | 500 | Fe4F12 | 11.833 | 16 | −136.20211 |  | 0.1257 |
| VASP | r2scan+rvv10 (spin) | 500 | Fe4F12 | 11.833 | 8 | −136.34393 |  | 0.2135 |
| VASP | r2scan+rvv10 (spin) | 500 | Fe4F12 | 11.833 | 16 | −136.43116 |  | 0.1335 |
| VASP | r2scan+rvv10 (spin) | 600 | Fe2F6 | 11.918 | 10 | −68.47501 | 0.010 | 0.0039 |
| VASP | r2scan+rvv10 (spin) | 500 | Fe1Pd7 | 14.724 | 12 | −163.39858 |  | 0.0167 |
| VASP | r2scan+rvv10 (spin) | 600 | Fe1Pd7 | 14.547 | 12 | −163.39795 | −0.063 | 0.0035 |
| VASP | r2scan+rvv10 | 500 | Fe1Pd7 | 14.547 | 30 | −160.86922 |  | 0.2308 |
| VASP | r2scan+rvv10 (spin) | 500 | Fe1Pd7 | 14.547 | 30 | −163.41610 |  | 0.0213 |
| VASP | r2scan+rvv10 (spin) | 500 | Fe1Pd7 | 14.547 | 30 | −163.41610 |  | 0.0214 |
| VASP | r2scan+rvv10 (spin) | 500 | Fe2Pd14 | 14.547 | 27 | −326.49505 |  | 0.0519 |
| VASP | r2scan+rvv10 (spin) | 500 | Fe1Pd7 | 14.547 | 30 | −163.43461 |  | 0.0289 |
| VASP | r2scan+rvv10 (spin) | 500 | Fe2Pd14 | 14.547 | 21 | −326.75606 |  | 0.0398 |
| VASP | r2scan+rvv10 (spin) | 500 | Fe2Pd14 | 14.547 | 31 | −326.58956 |  | 0.0684 |
| VASP | r2scan+rvv10 (spin) | 600 | Fe1Pd7 | 14.547 | 48 | −163.56959 | −0.643 | 0.0358 |
| VASP | r2scan+rvv10 (spin) | 500 | Fe2Pd7 | 14.561 | 12 | −179.05271 |  | 0.0835 |
| VASP | r2scan+rvv10 (spin) | 600 | Fe2Pd7 | 14.294 | 20 | −179.33943 | −0.012 | 0.0058 |
| VASP | r2scan+rvv10 | 500 | Fe2Pd7 | 14.294 | 44 | −174.41454 |  | 0.5716 |
| VASP | r2scan+rvv10 (spin) | 500 | Fe2Pd7 | 14.294 | 44 | −179.07854 |  | 0.0674 |
| VASP | r2scan+rvv10 (spin) | 500 | Fe2Pd7 | 14.294 | 44 | −178.89928 |  | 0.0396 |
| VASP | r2scan+rvv10 (spin) | 500 | Fe4Pd14 | 14.294 | 26 | −357.87481 |  | 0.0920 |
| VASP | r2scan+rvv10 (spin) | 500 | Fe4Pd14 | 14.294 | 28 | −357.95768 |  | 0.1036 |
| VASP | r2scan+rvv10 (spin) | 500 | Fe4Pd14 | 14.294 | 52 | −357.77312 |  | 0.0640 |
| VASP | r2scan+rvv10 (spin) | 600 | Fe2Pd7 | 14.294 | 72 | −179.34472 | 0.406 | 0.0509 |
